# The removal of an element for F1-1: KRbV3AgO9

Its self-consistent runs, the preliminary ones and those for corrections included. Energies and band edges depend on the cutoff and k-points, and different programs and functionals share no zero
| Program | Functional | Cutoff (eV) | Cell | Å³/atom | k-points | Energy (eV) | Pressure (GPa) | Largest force (eV/Å) |
| --- | --- | --- | --- | --- | --- | --- | --- | --- |
| VASP | r2scan+rvv10 (spin) | 500 | Rb4Ag4V12O36 | 16.971 | 4 | −657.30522 |  | 0.9016 |
| VASP | r2scan+rvv10 (spin) | 600 | Rb4Ag4V12O36 | 15.906 | 6 | −658.23481 | 0.037 | 0.0091 |
| VASP | r2scan+rvv10 (spin) | 600 | Rb4Ag4V12O36 | 15.906 | 14 | −658.23524 | 0.001 | 0.0082 |
| VASP | r2scan+rvv10 (spin) | 500 | Rb4Ag4V12O36 | 16.750 | 4 | −654.15566 |  | 1.8657 |
| VASP | r2scan+rvv10 | 500 | Rb4Ag4V12O36 | 15.906 | 6 | −657.17669 |  | 0.0897 |
| VASP | r2scan+rvv10 (spin) | 500 | Rb4Ag4V12O36 | 15.906 | 6 | −657.93962 |  | 0.0163 |
| VASP | r2scan+rvv10 (spin) | 500 | Rb4Ag4V12O36 | 15.906 | 6 | −657.94007 |  | 0.0219 |
| VASP | r2scan+rvv10 (spin) | 500 | Rb4Ag4V12O36 | 15.906 | 6 | −657.94380 |  | 0.0184 |
| VASP | r2scan+rvv10 (spin) | 600 | Rb4Ag4V12O36 | 15.906 | 9 | −658.23445 | 0.011 | 0.0080 |
| VASP | r2scan+rvv10 (spin) | 600 | Rb4Ag4V12O36 | 15.906 | 9 | −658.23859 | 0.005 | 0.0084 |
| VASP | r2scan+rvv10 (spin) | 500 | O8 | 12.975 | 12 | −45.84282 |  | 0.6843 |
| VASP | r2scan+rvv10 (spin) | 600 | O8 | 16.454 | 12 | −46.56325 | 0.070 | 0.0352 |
| VASP | r2scan+rvv10 (spin) | 600 | O8 | 16.393 | 9 | −46.56359 | 0.007 | 0.0042 |
| VASP | r2scan+rvv10 | 500 | O8 | 16.393 | 9 | −40.87265 |  | 0.2181 |
| VASP | r2scan+rvv10 (spin) | 500 | O8 | 16.393 | 9 | −46.54343 |  | 0.1065 |
| VASP | r2scan+rvv10 (spin) | 500 | O8 | 16.393 | 9 | −46.54144 |  | 0.0978 |
| VASP | r2scan+rvv10 (spin) | 500 | O16 | 16.393 | 9 | −93.06973 |  | 0.0946 |
| VASP | r2scan+rvv10 (spin) | 500 | O16 | 16.393 | 10 | −93.08538 |  | 0.0902 |
| VASP | r2scan+rvv10 (spin) | 600 | O8 | 16.393 | 26 | −46.56325 | −0.108 | 0.0045 |
| VASP | r2scan+rvv10 (spin) | 500 | O8 | 12.975 | 24 | −45.84319 |  | 0.6848 |
| VASP | r2scan+rvv10 (spin) | 500 | O8 | 12.975 | 24 | −46.15198 |  | 0.6853 |
| VASP | r2scan+rvv10 (spin) | 500 | O16 | 12.975 | 22 | −92.15458 |  | 0.7489 |
| VASP | r2scan+rvv10 (spin) | 500 | V4Ag4O12 | 12.446 | 9 | −245.12020 |  | 0.6026 |
| VASP | r2scan+rvv10 | 600 | V4Ag4O12 | 12.220 | 6 | −245.32573 | −0.014 | 0.0069 |
| VASP | r2scan+rvv10 | 600 | V4Ag4O12 | 12.220 | 33 | −245.32228 | −0.008 | 0.0103 |
| VASP | r2scan+rvv10 (spin) | 500 | Rb3V5O14 | 15.825 | 8 | −264.05617 |  | 0.8256 |
| VASP | r2scan+rvv10 | 600 | Rb3V5O14 | 15.190 | 4 | −264.22837 | −0.031 | 0.0129 |
| VASP | r2scan+rvv10 | 600 | Rb3V5O14 | 15.190 | 16 | −264.22981 | −0.004 | 0.0149 |
| VASP | r2scan+rvv10 (spin) | 500 | Rb2V6O16 | 13.781 | 8 | −280.36729 |  | 0.9606 |
| VASP | r2scan+rvv10 | 600 | Rb2V6O16 | 13.312 | 6 | −280.58316 | 0.004 | 0.0093 |
| VASP | r2scan+rvv10 | 600 | Rb2V6O16 | 13.312 | 24 | −280.58374 | 0.015 | 0.0083 |
| VASP | r2scan+rvv10 (spin) | 600 | Rb4Ag4V12O36 | 15.906 | 9 | −658.23859 | −0.011 | 0.0136 |
